# Fermi surface and conduction: Sc2Ti3Si3H30, polymorph S43

The nominal charges in Sc2Ti3Si3H30 are Sc +3, Ti +4, Si +4 and H -1.

The Fermi surface of state S43, which stands for 100% of the polymorph at 300 K (VASP, r²SCAN without spin polarisation or U; no spin–orbit coupling; BoltzTraP2; directions are Cartesian; ± is the change on a mesh twice as coarse)
| Quantity at 300 K | Value |
| --- | --- |
| Bands that are partly filled | 4 |
| The widest one's width (eV) | 2.50 |
| States per eV and atom | 0.0853 ± 0.0014 |
| Mean σ/τ (10¹⁹ S/(m s)) | 4.90 ± 0.09 |
| Unscreened plasma energy along (0.00, 0.00, 1.00) (eV) | under 0.01 |
| Unscreened plasma energy along (0.00, 1.00, 0.00) (eV) | 0.928 ± 0.029 |
| Unscreened plasma energy along (1.00, 0.00, 0.00) (eV) | 2.52 ± 0.04 |
| Root mean square speed (10⁶ m/s) | 0.35 |
| Resistivity times free path, for grains side by side (10⁻¹⁶ Ω m²) | 74.4 ± 0.2 |
| Seebeck coefficient with one time between collisions (μV/K) | +12.2 ± 2.3 |

Conditions
The crystal conducts over twenty times worse along (0.00, 0.00, 1.00) than across it, so band transport hardly applies that way.

Wall time and hardware
VASP, r²SCAN, the density and the bands on the dense mesh, with their sums; 38 atoms; 2561 s on 16 CPUs (AMD EPYC)
